# Phonons of AgBr in DFT: Ba5MgZnFeAgBr18

Calculated with VASP (r²SCAN+rVV10) and phonopy.

## The displacements

| Run | Atom | Displacement (Å) | Energy above the undisplaced cell (meV) | Restoring force over displacement (eV/Å²) | Electronic steps |
| --- | --- | --- | --- | --- | --- |
| 1 | Br 1 | 0.0107 −0.0160 0.0053 | 0.56 | 2.857 | 10 |
| 2 | Ag 21 | 0.0107 −0.0160 0.0053 | 0.43 | 2.162 | 10 |
| 3 | Br 1 | −0.0107 0.0160 −0.0053 | 0.56 | 2.856 | 10 |
| 4 | Ag 21 | −0.0107 0.0160 −0.0053 | 0.43 | 2.159 | 10 |

## The run that the report quotes

```
DAV:   4    -0.654105262067E+03    0.13349E-02   -0.26024E-02  6888   0.117E+00    0.223E-01
DAV:   5    -0.654104786216E+03    0.47585E-03   -0.58479E-03  7032   0.501E-01    0.591E-02
DAV:   6    -0.654104813731E+03   -0.27515E-04   -0.70963E-04  8312   0.902E-02    0.272E-02
DAV:   7    -0.654104805726E+03    0.80053E-05   -0.33597E-05  6136   0.231E-02    0.194E-02
DAV:   8    -0.654104825717E+03   -0.19991E-04   -0.23092E-05  5624   0.304E-02    0.289E-03
DAV:   9    -0.654104828721E+03   -0.30042E-05   -0.66406E-06  3608   0.784E-03    0.127E-03
DAV:  10    -0.654104828922E+03   -0.20077E-06   -0.73561E-07  2728   0.669E-03
   1 F= -.65410483E+03 E0= -.65410483E+03  d E =-.930101E-18
```

```
  FREE ENERGIE OF THE ION-ELECTRON SYSTEM (eV)
  ---------------------------------------------------
  free  energy   TOTEN  =      -654.10482892 eV

  energy  without entropy=     -654.10482892  energy(sigma->0) =     -654.10482892
 POSITION                                       TOTAL-FORCE (eV/Angst)
 -----------------------------------------------------------------------------------
      2.88054     -8.62559     -2.86450        -0.030465      0.045852     -0.015277
      2.86985     -5.73970      0.00000         0.000112     -0.001081     -0.004870
      2.86985     -8.60955    -14.34925        -0.000194      0.000728      0.000189
      2.86985     -5.73970    -11.47940         0.000092     -0.006446      0.007514
      2.86985     -2.86985     -8.60955        -0.000186      0.000364     -0.000544
      2.86985    -11.47940    -11.47940        -0.001669      0.001441     -0.000485
      5.73970     -8.60955     -0.00000         0.003993      0.001113      0.005464
      0.00000     -8.60955     -5.73970         0.003940      0.001085      0.005371
     -0.00000     -5.73970     -2.86985         0.008732     -0.007789      0.000145
      5.73970     -5.73970     -8.60955        -0.000028     -0.000483      0.000163
     -0.00000     -5.73970    -14.34925        -0.004558      0.000883     -0.000400
      5.73970    -11.47940     -8.60955         0.000398      0.000562     -0.003353
     -2.86985     -2.86985     -8.60955         0.000105     -0.001048     -0.004953
     -0.00000     -2.86985     -5.73970         0.009037     -0.008023      0.000125
      2.86985     -2.86985     -2.86985        -0.000172      0.000665      0.000202
      5.73970     -5.73970     -2.86985        -0.004526      0.000847     -0.000401
     -0.00000     -5.73970     -8.60955        -0.000045     -0.000487      0.000153
      2.86985     -8.60955     -8.60955        -0.000184      0.000345     -0.000537
      2.86985     -5.73970     -5.73970         0.000131     -0.006353      0.007295
      5.73970     -8.60955     -5.73970         0.000360      0.000572     -0.003353
      0.00000     -0.00000      0.00000         0.000416     -0.000546     -0.000692
      5.73970    -11.47940    -11.47940         0.009693      0.000402     -0.000002
      5.73970     -8.60955     -8.60955        -0.000515      0.000216      0.001203
      5.73970     -5.73970     -5.73970         0.000482     -0.000046     -0.000198
      0.00000     -5.73970    -11.47940         0.000482     -0.000038     -0.000165
      0.00000     -2.86985     -8.60955        -0.000520      0.000229      0.001209
     -2.86985     -2.86985     -5.73970        -0.000357     -0.015530     -0.000362
      8.60955    -11.47940     -8.60955        -0.000332      0.000558      0.004960
      8.60955     -8.60955     -5.73970        -0.000795     -0.000165      0.000830
      2.86985     -8.60955    -11.47940        -0.000784      0.000786      0.000186
      2.86985     -5.73970     -8.60955         0.000001     -0.000089     -0.001970
      2.86985     -2.86985     -5.73970        -0.000853      0.000769      0.000159
      0.00000     -2.86985     -2.86985        -0.000570      0.001819     -0.000996
     -2.86985     -5.73970     -8.60955         0.000002      0.000800     -0.000311
     -0.00000     -5.73970     -5.73970        -0.000551      0.001846     -0.000948
      2.86985     -8.60955     -5.73970        -0.000300      0.000434      0.004950
      2.86985     -5.73970     -2.86985        -0.000219     -0.014038     -0.000344
      5.73970     -8.60955     -2.86985         0.010241      0.000536     -0.000070
     -0.00000     -8.60955     -8.60955         0.000428     -0.000553     -0.000690
      2.86985    -11.47940     -8.60955        -0.000821     -0.000136      0.000802
 -----------------------------------------------------------------------------------
    total drift:                                0.000246     -0.000187      0.000033
```

## Frequencies at the wave vectors that the supercell holds, in THz

(0.200, −0.100, 0.300): 0.83 1.27 2.26 2.86 3.31 3.70

(0.000, 0.500, −0.500): 0.85 0.85 1.34 3.45 3.45 4.14

(−0.200, −0.400, 0.200): 1.07 1.53 2.11 2.87 3.66 3.85

(0.500, 0.250, −0.250): 1.16 1.16 2.28 2.94 3.82 3.82

(−0.100, 0.050, 0.350): 1.22 1.66 1.99 2.65 2.82 3.97

Further known sources of error: the phonons' missing dipole–dipole term.
